# Thermal expansion and heat capacity: LiAgH2O2, polymorph S189

The nominal charges in LiAgH2O2 are Li +1, Ag +1, H +1 and O -2.

Thermal expansion and heat capacity of polymorph S189, from harmonic phonons in the learned potential
| At 300 K | Value | Error bar | The bar covers |
| --- | --- | --- | --- |
| Volume expansion, first order (10⁻⁶/K) | 78.0 | ±22.0 | supercell, mesh and strain; the two theories |
| Volume expansion, quasi-harmonic over volume (10⁻⁶/K) | 100.0 | ±22.8 | the two theories; the fit's range |
| Grüneisen parameter, αBV/Cv | 1.03 | ±0.29 | supercell, mesh and strain; the two theories |
| Cp (J/(K mol of atoms)) | 15.97 | ±0.24 | supercell, mesh and strain; the expansion's bar |
| Vibrational entropy (J/(K mol of atoms)) | 18.06 | ±0.01 | supercell, mesh and strain |
| Static bulk modulus (GPa) | 35.4 | ±0.1 | supercell, mesh and strain |
| Bulk modulus, quasi-harmonic over volume (GPa) | 27.8 | ±1.1 | the fit's range |
| Cp (J/(g K)) | 0.644 | ±0.010 | supercell, mesh and strain; the expansion's bar |
| Debye temperature of the hot limit, from the mean square frequency (K) | 2451 | not calculated | nothing |

Linear expansion of S189 at 300 K, to first order (10⁻⁶/K)
| Run | Along a | Along b | Along c | Least principal value | Middle | Greatest |
| --- | --- | --- | --- | --- | --- | --- |
| Main | 44.8 | 25.6 | 2.2 | 0.6 | 29.1 | 48.4 |
| Repeated with other settings | 43.4 | 26.4 | 1.6 | 0.2 | 30.3 | 47.9 |

Against temperature
| T (K) | Volume expansion, first order (10⁻⁶/K) | Volume expansion, quasi-harmonic over volume (10⁻⁶/K) | Cp, first order (J/(g K)) | Bulk modulus, quasi-harmonic over volume (GPa) |
| --- | --- | --- | --- | --- |
| 100 | 42.3 | 49.4 | 0.284 | 31.5 |
| 200 | 65.0 | 78.5 | 0.499 | 29.8 |
| 300 | 78.0 | 100.0 | 0.644 | 27.8 |
| 400 | 85.6 | 118.3 | 0.738 | 25.6 |
| 600 | 93.1 | none | 0.847 | none |

Sources of the error bar on the first-order volume expansion of S189, added in quadrature
| Source | Arithmetic | Change (10⁻⁶/K) |
| --- | --- | --- |
| supercell, mesh and strain | 78.49 − 78.04 | 0.45 |
| the two theories | 99.99 − 78.04 | 21.95 |

Limits and warnings
No bar covers anharmonicity beyond the quasi-harmonic level or the functional's error.
In S189 46% of the rms force at 100 K isn't harmonic, so its values at that temperature and above are rough.
No separate long-range electric term is added to the phonons, so the splitting of longitudinal from transverse optical modes is missing at Γ and rough near it.
Values above room temperature assume that the phase survives.

Wall time and hardware
The relaxation and the phonons at rest, under strain and at each volume, with their tests, in the learned potential, for S189 (48 atoms in the cell): 38 s on one H100 and 20 CPU cores, both shared with up to five other calculations.
